# The removal of one atom for F1-1: LiScAlPbBr9

Its self-consistent runs, the preliminary ones and those for corrections included. Energies and band edges depend on the cutoff and k-points, and different programs and functionals share no zero
| Program | Functional | Cutoff (eV) | Cell | Å³/atom | k-points | Energy (eV) | Pressure (GPa) | Largest force (eV/Å) |
| --- | --- | --- | --- | --- | --- | --- | --- | --- |
| VASP | r2scan+rvv10 | 600 | Li1Pb2Sc2Al2Br18 | 31.718 | 5 | −425.66831 | −0.070 | 0.0974 |
| VASP | r2scan+rvv10 (spin) | 600 | Li1Pb2Sc2Al2Br18 | 31.718 | 5 | −425.67503 | −0.039 | 0.0969 |
| VASP | r2scan+rvv10 (spin) | 600 | Li1Pb2Sc2Al2Br18 | 31.718 | 5 | −425.67503 | −0.039 | 0.0970 |
| VASP | r2scan+rvv10 (spin) | 600 | Li1Pb2Sc2Al2Br18 | 31.676 | 5 | −425.78591 | −0.003 | 0.0252 |
| VASP | r2scan+rvv10 | 600 | Li1Pb2Sc2Al2Br18 | 32.655 | 5 | −425.50877 | −0.197 | 0.2076 |
| VASP | r2scan+rvv10 (spin) | 600 | Li1Pb2Sc2Al2Br18 | 32.655 | 5 | −425.51598 | −0.194 | 0.2014 |
| VASP | r2scan+rvv10 (spin) | 600 | Li1Pb2Sc2Al2Br18 | 31.919 | 5 | −425.56146 | −0.001 | 0.0154 |
| VASP | r2scan+rvv10 (spin) | 600 | Li1Pb2Sc2Al2Br18 | 31.650 | 5 | −425.78594 | 0.001 | 0.0280 |
| VASP | r2scan+rvv10 (spin) | 600 | Li1Pb2Sc2Al2Br18 | 31.672 | 5 | −425.78647 | 0.012 | 0.0384 |
| VASP | r2scan+rvv10 (spin) | 600 | Li1Pb2Sc2Al2Br18 | 31.675 | 5 | −425.78647 | 0.012 | 0.0384 |
| VASP | r2scan+rvv10 (spin) | 600 | Li1Pb2Sc2Al2Br18 | 31.655 | 5 | −425.78614 | 0.003 | 0.0071 |
| VASP | r2scan+rvv10 (spin) | 600 | Li1Pb2Sc2Al2Br18 | 31.655 | 10 | −425.78538 | 0.013 | 0.0071 |
| VASP | r2scan+rvv10 | 600 | Li2Pb2Sc2Al2Br18 | 30.978 | 5 | −433.96012 | −0.006 | 0.0141 |
| VASP | r2scan+rvv10 | 600 | Li2Pb2Sc2Al2Br18 | 30.978 | 10 | −433.96317 | 0.003 | 0.0141 |
| VASP | r2scan+rvv10 (spin) | 600 | Li2Pb2Sc2Al2Br18 | 30.931 | 5 | −433.95954 | 0.006 | 0.0145 |
| VASP | r2scan+rvv10 (spin) | 600 | Li2Pb2Sc2Al2Br18 | 30.924 | 5 | −433.95932 | 0.007 | 0.0151 |
| VASP | r2scan+rvv10 | 600 | Li2Pb2Sc2Al2Br18 | 30.931 | 10 | −433.96239 | 0.011 | 0.0147 |
